# Searches of neighbouring compositions: SbWS4F

DFT here is VASP in r²SCAN+rVV10. “The potential” is a learned interatomic potential.

SbW2S7F, as DFT relaxed it:
P1; a 6.325, b 11.011, c 14.452, α 102.2, β 92.3, γ 90.2
Sb 0.694 0.927 0.674
Sb 0.901 0.719 0.425
Sb 0.735 0.177 0.475
Sb 0.415 0.521 0.377
W 0.591 0.142 0.997
W 0.841 0.392 0.996
W 0.092 0.142 0.996
W 0.341 0.391 0.996
W 0.090 0.641 0.995
W 0.342 0.891 0.996
W 0.590 0.641 0.995
W 0.841 0.891 0.997
S 0.102 0.838 0.106
S 0.333 0.028 0.887
S 0.206 0.106 0.532
S 0.236 0.053 0.663
S 0.086 0.888 0.658
S 0.005 0.895 0.352
S 0.281 0.958 0.425
S 0.573 0.700 0.326
S 0.601 0.838 0.107
S 0.850 0.589 0.106
S 0.350 0.589 0.105
S 0.830 0.028 0.888
S 0.580 0.277 0.886
S 0.080 0.277 0.885
S 0.601 0.340 0.108
S 0.829 0.526 0.884
S 0.016 0.599 0.667
S 0.821 0.482 0.575
S 0.798 0.323 0.629
S 0.395 0.671 0.534
S 0.332 0.572 0.635
S 0.058 0.544 0.315
S 0.101 0.338 0.107
S 0.351 0.089 0.108
S 0.852 0.089 0.107
S 0.330 0.526 0.884
S 0.082 0.778 0.886
S 0.581 0.777 0.885
F 0.938 0.250 0.407
F 0.741 0.104 0.694
F 0.670 0.929 0.540
F 0.524 0.285 0.435
Sb has 3 S/F at 1.92–2.53 Å; W has 6 S at 2.40–2.41 Å; S–S contacts of 2.03–2.10 Å.

The relaxation of SbW2S7F on the coarser k-mesh, printed by the script:
step   energy/eV  volume/Å³  force/(eV/Å)  pressure/GPa  cycles
   1  -791.46263    967.613        0.6188         0.978      13
   2  -791.48355    982.125        0.6171         0.649      13
   3  -791.53639     985.76        0.0792        -0.002      17
   4  -791.53916    983.511         0.115         0.017      14
   5  -791.54622    982.709        0.0496         0.075      13
   6  -791.54149    982.511        0.0645         0.105      16
   7  -791.54679    983.059        0.0249         0.091      22

VASP's OSZICAR for SbW2S7F, on the final 4×2×2 k-mesh:
       N       E                     dE             d eps       ncg     rms          rms(c)
DAV:   1    -0.791673562693E+03   -0.79167E+03   -0.14000E+01  9616   0.163E+01    0.869E+01
DAV:   2    -0.791380043075E+03    0.29352E+00   -0.14915E+00 10864   0.114E+01    0.551E+01
DAV:   3    -0.791465234191E+03   -0.85191E-01   -0.72561E-01 10640   0.723E+00    0.307E+00
DAV:   4    -0.791403454917E+03    0.61779E-01   -0.23256E-01 10728   0.376E+00    0.116E+00
DAV:   5    -0.791398630825E+03    0.48241E-02   -0.87366E-02 10808   0.196E+00    0.739E-01
DAV:   6    -0.791400217346E+03   -0.15865E-02   -0.26524E-02 10760   0.600E-01    0.430E-01
DAV:   7    -0.791399988774E+03    0.22857E-03   -0.40876E-03 10712   0.535E-01    0.227E-01
DAV:   8    -0.791400144956E+03   -0.15618E-03   -0.21218E-03 10240   0.154E-01    0.108E-01
DAV:   9    -0.791400084872E+03    0.60084E-04   -0.45997E-04  8760   0.163E-01    0.513E-02
DAV:  10    -0.791400100654E+03   -0.15783E-04   -0.23601E-04  8208   0.667E-02    0.352E-02
DAV:  11    -0.791400099674E+03    0.97966E-06   -0.33466E-05  5096   0.483E-02
   1 F= -.79140010E+03 E0= -.79140010E+03  d E =-.109576E-38

Sb3W2S10F, as DFT relaxed it:
P1; a 5.559, b 6.296, c 22.167, α 83.4, β 87.7, γ 89.3
Sb 0.502 0.929 0.006
Sb 0.453 0.657 0.812
Sb 0.348 0.969 0.308
Sb 0.031 0.696 0.113
Sb 0.787 0.198 0.169
Sb 0.832 0.316 0.357
W 0.534 0.625 0.588
W 0.034 0.875 0.588
W 0.533 0.125 0.588
W 0.034 0.375 0.588
S 0.495 0.497 0.919
S 0.741 0.940 0.358
S 0.008 0.624 0.820
S 0.239 0.668 0.963
S 0.378 0.903 0.517
S 0.877 0.653 0.517
S 0.109 0.038 0.052
S 0.354 0.847 0.659
S 0.422 0.269 0.229
S 0.856 0.597 0.659
S 0.438 0.032 0.839
S 0.239 0.219 0.384
S 0.979 0.324 0.791
S 0.079 0.096 0.859
S 0.378 0.405 0.517
S 0.878 0.832 0.210
S 0.875 0.155 0.517
S 0.637 0.618 0.074
S 0.356 0.347 0.659
S 0.855 0.096 0.659
F 0.597 0.104 0.103
F 0.934 0.344 0.270
Sb has 3 S/F at 1.97–2.50 Å; W has 6 S at 2.39–2.42 Å; S–S contacts of 2.05–2.08 Å.

The relaxation of Sb3W2S10F on the coarser k-mesh, printed by the script:
step   energy/eV  volume/Å³  force/(eV/Å)  pressure/GPa  cycles
   1   -546.1966    758.839        0.3911         1.017      13
   2  -546.21701    773.192        0.4008         0.601      25
   3  -546.26153    774.457        0.1486         0.165      14
   4  -546.26598    774.685        0.0848         0.013      13
   5  -546.26866    774.616        0.0164         0.042      18
   6  -546.21396    774.616        0.2722         0.069      14
   7  -546.19547    788.674        0.2658        -0.264      15
   8  -546.23212    771.665        0.0563         0.051      15
   9   -546.2346    770.271        0.0514         0.086      15
  10  -546.23534    770.001        0.0153          0.07      23

VASP's OSZICAR for Sb3W2S10F, on the final 4×4×1 k-mesh:
       N       E                     dE             d eps       ncg     rms          rms(c)
DAV:   1    -0.546672675695E+03   -0.54667E+03   -0.10357E+01  6216   0.190E+01    0.592E+01
DAV:   2    -0.546281670968E+03    0.39100E+00   -0.20598E+00  6712   0.110E+01    0.385E+01
DAV:   3    -0.546347438815E+03   -0.65768E-01   -0.67125E-01  6776   0.112E+01    0.331E+00
DAV:   4    -0.546247594588E+03    0.99844E-01   -0.43193E-01  6656   0.393E+00    0.124E+00
DAV:   5    -0.546238693312E+03    0.89013E-02   -0.89292E-02  7008   0.187E+00    0.111E+00
DAV:   6    -0.546236914573E+03    0.17787E-02   -0.22397E-02  6888   0.704E-01    0.644E-01
DAV:   7    -0.546235362302E+03    0.15523E-02   -0.56944E-03  6952   0.589E-01    0.275E-01
DAV:   8    -0.546235410961E+03   -0.48659E-04   -0.32031E-03  6792   0.305E-01    0.118E-01
DAV:   9    -0.546235409924E+03    0.10369E-05   -0.47523E-04  6176   0.185E-01    0.548E-02
DAV:  10    -0.546235402468E+03    0.74555E-05   -0.42527E-05  3768   0.756E-02
   1 F= -.54623540E+03 E0= -.54623540E+03  d E =-.537587E-17

Sb2S3, as DFT relaxed it:
Pnma; a 11.475, b 3.845, c 11.196, α 90.0, β 90.0, γ 90.0
Sb 4c 0.852 0.750 0.465
Sb 4c 0.971 0.250 0.173
S 4c 0.876 0.750 0.061
S 4c 0.049 0.750 0.377
S 4c 0.295 0.250 0.191
Sb has 3 or 5 S at 2.47–2.84 Å.

The relaxation of Sb2S3 on the coarser k-mesh, printed by the script:
step   energy/eV  volume/Å³  force/(eV/Å)  pressure/GPa  cycles
   1  -302.89899    516.217        0.0792        -0.715       8
   2   -302.9469    505.945         0.094        -0.321      10
   3  -302.97027    494.405         0.021         0.023      11
   4  -302.97077    493.942        0.0089         0.078       9

VASP's OSZICAR for Sb2S3, on the final 6×2×2 k-mesh:
       N       E                     dE             d eps       ncg     rms          rms(c)
DAV:   1    -0.302974441278E+03   -0.30297E+03   -0.69803E+00  7000   0.150E+01    0.329E+00
DAV:   2    -0.302944178134E+03    0.30263E-01   -0.40255E-01  7224   0.874E+00    0.234E+00
DAV:   3    -0.302962520604E+03   -0.18342E-01   -0.15307E-01  7768   0.275E+00    0.724E-01
DAV:   4    -0.302960454664E+03    0.20659E-02   -0.21631E-02  7176   0.232E+00    0.262E-01
DAV:   5    -0.302960304335E+03    0.15033E-03   -0.34675E-03  7104   0.706E-01    0.856E-02
DAV:   6    -0.302960354734E+03   -0.50399E-04   -0.45121E-04  6904   0.300E-01    0.515E-02
DAV:   7    -0.302960303303E+03    0.51431E-04   -0.44064E-05  4416   0.118E-01    0.217E-02
DAV:   8    -0.302960338075E+03   -0.34772E-04   -0.76585E-06  3352   0.902E-02    0.810E-03
DAV:   9    -0.302960330172E+03    0.79032E-05   -0.55113E-06  3224   0.472E-02    0.191E-03
DAV:  10    -0.302960332934E+03   -0.27624E-05   -0.42708E-06  3112   0.563E-02
   1 F= -.30296033E+03 E0= -.30296033E+03  d E =-.212832E-20

WS2, as DFT relaxed it:
R3m; a 3.172, b 3.172, c 18.691, α 90.0, β 90.0, γ 120.0
W 3a 0.667 0.333 0.333
S 3a 0.333 0.667 0.249
S 3a 0.667 0.333 0.083
W has 6 S at 2.41 Å.

The relaxation of WS2 on the coarser k-mesh, printed by the script:
step  energy/eV  volume/Å³  force/(eV/Å)  pressure/GPa  cycles
   1  -71.53157     57.005        0.0305        -1.959       9
   2  -71.53966     55.867        0.0245        -1.489      10
   3  -71.54477     53.664        0.0147         0.547      11
   4  -71.54567     54.423        0.0093         0.079       9
   5  -71.54575     54.303        0.0007         0.058       9

VASP's OSZICAR for WS2, on the final 8×9×4 k-mesh:
       N       E                     dE             d eps       ncg     rms          rms(c)
DAV:   1    -0.715580273194E+02   -0.71558E+02   -0.85244E-01  8456   0.641E+00    0.334E+01
DAV:   2    -0.715469402266E+02    0.11087E-01   -0.73968E-02  9476   0.118E+00    0.206E+01
DAV:   3    -0.715542932980E+02   -0.73531E-02   -0.47546E-02  9268   0.991E-01    0.855E-01
DAV:   4    -0.715471788317E+02    0.71145E-02   -0.22818E-02  8668   0.592E-01    0.187E-01
DAV:   5    -0.715475467520E+02   -0.36792E-03   -0.10626E-03  9196   0.181E-01    0.433E-01
DAV:   6    -0.715475427840E+02    0.39680E-05   -0.59547E-05 10116   0.407E-02    0.211E-01
DAV:   7    -0.715475456046E+02   -0.28206E-05   -0.24997E-06  9252   0.966E-03    0.656E-02
DAV:   8    -0.715475444787E+02    0.11259E-05   -0.56508E-07  5656   0.499E-03    0.143E-02
DAV:   9    -0.715475447410E+02   -0.26229E-06   -0.49940E-08  4808   0.154E-03
   1 F= -.71547545E+02 E0= -.71547545E+02  d E =-.313206E-84

The lowest states of the two searches for SbW2S7F, in the potential:
group  atoms  Å³/atom  meV/atom
P1        44    21.99       0.0
P1        44    21.35       3.6
P1        44    22.95       4.2
P1        44    21.57       4.4
P1        44    22.07       5.9
P1        44    22.18       6.5
P1        44    22.16      76.7
P1        44    22.19      77.2
P1        44    22.18      78.8
P1        44    21.93      80.5
P1        44    21.70      81.9
P1        44    22.52      83.5

The lowest of them:
P1; a 6.296, b 10.946, c 14.368, α 102.1, β 91.8, γ 90.2
Sb 0.699 0.928 0.675
Sb 0.902 0.717 0.425
Sb 0.729 0.177 0.476
Sb 0.417 0.524 0.377
W 0.592 0.142 0.998
W 0.841 0.392 0.996
W 0.093 0.142 0.997
W 0.341 0.391 0.996
W 0.091 0.641 0.995
W 0.343 0.891 0.996
W 0.591 0.641 0.995
W 0.842 0.891 0.997
S 0.101 0.838 0.107
S 0.336 0.028 0.885
S 0.203 0.106 0.533
S 0.236 0.056 0.665
S 0.086 0.888 0.659
S 0.007 0.894 0.354
S 0.286 0.954 0.429
S 0.578 0.702 0.325
S 0.600 0.838 0.108
S 0.848 0.589 0.107
S 0.348 0.589 0.107
S 0.833 0.028 0.887
S 0.583 0.277 0.885
S 0.083 0.277 0.884
S 0.599 0.340 0.109
S 0.832 0.526 0.884
S 0.013 0.599 0.667
S 0.815 0.486 0.572
S 0.793 0.325 0.628
S 0.389 0.673 0.533
S 0.326 0.565 0.631
S 0.063 0.547 0.313
S 0.100 0.338 0.108
S 0.350 0.089 0.109
S 0.851 0.088 0.109
S 0.333 0.526 0.883
S 0.085 0.778 0.885
S 0.584 0.777 0.884
F 0.933 0.246 0.405
F 0.743 0.104 0.692
F 0.672 0.926 0.541
F 0.520 0.284 0.433
Sb has 3 S/F at 1.91–2.49 Å; W has 6 S at 2.39–2.41 Å; S–S contacts of 2.03–2.09 Å.

The lowest states of the two searches for Sb2WS5F2, in the potential:
group  atoms  Å³/atom  meV/atom
P1        20    21.38       0.0
P1        20    22.02       0.8
P1        60    21.41       2.9
P1        40    22.45       3.2
P1        60    21.78       4.6
P1        20    21.69       5.0
P1        20    21.72       5.3
P1        60    21.29       5.4
P1        60    21.49       7.2
P1        40    21.99       8.8
P1        20    21.39       9.6
P1        20    21.05      14.6

The lowest of them:
P1; a 6.025, b 8.339, c 9.388, α 68.9, β 80.5, γ 77.4
Sb 0.273 0.837 0.827
Sb 0.501 0.358 0.907
Sb 0.531 0.566 0.204
Sb 0.031 0.259 0.576
W 0.128 0.872 0.323
W 0.673 0.033 0.326
S 0.957 0.116 0.135
S 0.152 0.722 0.118
S 0.891 0.006 0.777
S 0.488 0.943 0.156
S 0.798 0.726 0.397
S 0.853 0.824 0.553
S 0.163 0.573 0.825
S 0.329 0.569 0.448
S 0.303 0.970 0.478
S 0.397 0.302 0.188
F 0.673 0.197 0.431
F 0.647 0.547 0.906
F 0.278 0.217 0.700
F 0.839 0.410 0.684
Sb has 3 S/F at 1.94–2.59 Å; W has 7 S/F at 1.95–2.61 Å; S–S contacts of 2.01 Å; W–W contacts of 2.78 Å.

The lowest states of the two searches for SbW3S9F3, in the potential:
group  atoms  Å³/atom  meV/atom
P1        32    20.61       0.0
P1        32    20.61       0.3
P1        32    20.62       1.5
P1        16    21.51       1.5
P1        32    20.76       4.2
P1        32    20.69       5.8
P63mc     32    21.36      26.5
Cm        16    20.82      27.3
Cm        32    21.32      29.1
Cmc21     32    21.30      31.5
Cc        32    21.07      31.6
Cm        32    21.14      31.9

The lowest of them:
P1; a 5.586, b 6.656, c 18.026, α 98.6, β 95.4, γ 90.1
Sb 0.310 0.924 0.379
Sb 0.308 0.562 0.804
W 0.247 0.265 0.005
W 0.245 0.853 0.006
W 0.830 0.061 0.011
W 0.036 0.704 0.541
W 0.036 0.288 0.539
W 0.625 0.496 0.545
S 0.415 0.614 0.183
S 0.731 0.679 0.246
S 0.107 0.077 0.272
S 0.954 0.959 0.452
S 0.863 0.458 0.441
S 0.970 0.835 0.088
S 0.972 0.349 0.088
S 0.472 0.585 0.069
S 0.482 0.095 0.093
S 0.465 0.212 0.779
S 0.751 0.002 0.270
S 0.189 0.042 0.719
S 0.137 0.528 0.923
S 0.069 0.019 0.907
S 0.759 0.263 0.619
S 0.760 0.783 0.624
S 0.255 0.022 0.606
S 0.276 0.528 0.625
F 0.196 0.657 0.333
F 0.372 0.670 0.487
F 0.370 0.279 0.484
F 0.988 0.506 0.757
F 0.579 0.232 0.953
F 0.577 0.842 0.951
Sb has 3 S/F at 1.92–2.49 Å; W has 6 S/F at 2.10–2.54 Å; S–S contacts of 2.01–2.13 Å; W–W contacts of 2.69–2.77 Å.

The lowest states of the two searches for Sb3W2S10F, in the potential:
group  atoms  Å³/atom  meV/atom
P1        32    23.71       0.0
P1        64    24.12       6.5
P1        64    23.75       7.7
P1        32    23.80       8.7
P1        64    23.86       9.3
P1        32    23.04       9.5
P1        32    22.13      85.1
P1        32    22.33      86.4
P1        32    22.65      86.8
P1        32    22.18      88.2
P1        32    22.98      88.4
P1        32    22.37      88.7

The lowest of them:
P1; a 5.527, b 6.259, c 22.083, α 83.6, β 88.2, γ 89.3
Sb 0.496 0.935 0.007
Sb 0.458 0.654 0.814
Sb 0.350 0.966 0.308
Sb 0.026 0.699 0.113
Sb 0.787 0.200 0.170
Sb 0.834 0.312 0.356
W 0.532 0.623 0.588
W 0.032 0.873 0.587
W 0.531 0.123 0.588
W 0.032 0.373 0.588
S 0.499 0.503 0.920
S 0.743 0.935 0.359
S 0.014 0.626 0.818
S 0.235 0.677 0.962
S 0.374 0.901 0.516
S 0.873 0.651 0.516
S 0.101 0.042 0.052
S 0.354 0.846 0.659
S 0.432 0.273 0.232
S 0.856 0.597 0.659
S 0.446 0.033 0.837
S 0.240 0.212 0.385
S 0.986 0.322 0.789
S 0.085 0.096 0.859
S 0.373 0.403 0.516
S 0.879 0.834 0.209
S 0.871 0.152 0.516
S 0.629 0.622 0.074
S 0.356 0.346 0.659
S 0.855 0.095 0.659
F 0.590 0.108 0.105
F 0.945 0.341 0.270
Sb has 3 S/F at 1.95–2.49 Å; W has 6 S at 2.39–2.42 Å; S–S contacts of 2.06–2.08 Å.

The lowest states of the two searches for Sb3WS7F, in the potential:
group  atoms  Å³/atom  meV/atom
P-1       24    21.93       0.0
P1        24    22.52       1.3
P1        24    22.09       2.3
P-1       24    22.00       2.5
C2/c      48    23.24       4.0
P1        24    22.31       5.2
P1        24    22.41       6.1
P1        24    22.66       6.7
P1        24    22.84       6.8
P1        24    22.55       8.1
P1        24    22.41       8.2
Pc        24    23.20       8.7

The lowest of them:
P-1; a 7.404, b 8.622, c 9.238, α 77.1, β 66.9, γ 89.7
Sb 2i 0.533 0.580 0.668
Sb 2i 0.953 0.408 0.339
Sb 2i 0.819 0.136 0.079
W 2i 0.318 0.149 0.101
S 2i 0.465 0.065 0.834
S 2i 0.679 0.209 0.386
S 2i 0.792 0.822 0.635
S 2i 0.710 0.625 0.366
S 2i 0.852 0.665 0.989
S 2i 0.057 0.946 0.190
S 2i 0.395 0.667 0.003
F 2i 0.862 0.375 0.577
Sb has 4 or 6 S/F at 1.99–2.83 Å; W has 6 S at 2.25–2.56 Å.

The lowest of them:
P1; a 6.657, b 8.440, c 10.004, α 90.0, β 82.8, γ 67.0
Sb 0.237 0.698 0.379
Sb 0.995 0.293 0.455
W 0.612 0.979 0.244
W 0.501 0.120 0.967
W 0.734 0.202 0.753
W 0.324 0.208 0.733
S 0.349 0.222 0.202
S 0.638 0.961 0.754
S 0.355 0.095 0.495
S 0.142 0.987 0.782
S 0.206 0.963 0.984
S 0.450 0.420 0.672
S 0.685 0.299 0.973
S 0.159 0.334 0.941
S 0.937 0.399 0.687
S 0.194 0.626 0.147
S 0.762 0.851 0.043
S 0.382 0.699 0.003
F 0.532 0.530 0.368
F 0.817 0.073 0.274
F 0.131 0.507 0.422
F 0.770 0.810 0.363
F 0.889 0.106 0.557
F 0.418 0.852 0.263
Sb has 3 or 4 S/F at 1.91–2.48 Å; W has 5 or 6 S/F at 1.87–2.75 Å; S–S contacts of 2.04–2.11 Å; W–W contacts of 2.73–3.07 Å.
